# Inelastic neutron scattering: LiLaYGe3Se9Cl, polymorph S14

The nominal charges in LiLaYGe3Se9Cl are Li +1, La +3, Y +3, Ge +4, Se -2 and Cl -1.

Inelastic neutron scattering of polymorph S14: peaks of a powder's coherent one-phonon spectrum at 20 K, from the learned potential's phonons, averaged over Q from 2 to 10 1/Å
A peak is a bin, 0.68 meV wide, that stands over three combined standard errors above the dip between it and any higher one. The search starts after the first bin that lies wholly above 0.1 THz, and at most the ten highest are listed.
| Energy (meV) | THz | S (fm² per meV and atom) | Standard error of S over ten batches of directions |
| --- | --- | --- | --- |
| 3.7 | 0.90 | 0.4479 | ±0.0072 |
| 9.1 | 2.21 | 0.3699 | ±0.0028 |
| 13.9 | 3.36 | 0.2175 | ±0.0023 |
| 17.9 | 4.34 | 0.1151 | ±0.0013 |
| 21.3 | 5.16 | 0.0791 | ±0.0010 |
| 22.7 | 5.48 | 0.0673 | ±0.0010 |
| 26.1 | 6.30 | 0.0874 | ±0.0013 |
| 28.8 | 6.96 | 0.0396 | ±0.0013 |
| 30.8 | 7.45 | 0.0680 | ±0.0014 |
| 38.2 | 9.25 | 0.0520 | ±0.0014 |

Limits and warnings
The bars cover the sampling alone. Incoherent scattering, absorption, scattering by several phonons and the modes' widths are left out, as is which Q and E an instrument can reach.
For Li in S14 41% of the rms force isn't harmonic at 300 K, so that element's motion is rough from there.
No separate long-range electric term is added to the phonons, so the splitting of longitudinal from transverse optical modes is missing at Γ and rough near it.

Wall time and hardware
The phonons, the pair distributions and the neutron spectra together, in the learned potential, for S14 (64 atoms in the cell): 75 s on one H100 and 20 CPU cores, both shared with up to five other calculations.
